# A swap for S2: Fe5Pd4O2F14

Its self-consistent runs, the preliminary ones and those for corrections included. Energies and band edges depend on the cutoff and k-points, and different programs and functionals share no zero
| Program | Functional | Cutoff (eV) | Cell | Å³/atom | k-points | Energy (eV) | Pressure (GPa) | Largest force (eV/Å) |
| --- | --- | --- | --- | --- | --- | --- | --- | --- |
| Our DFT code | r2scan+rvv10 (spin) | 500 | Fe5Pd4O2F14 | 13.622 | 18 | −62832.13385 | −0.961 | 0.2298 |
| Our DFT code | r2scan+rvv10 (spin) | 500 | Fe5Pd4O2F14 | 13.827 | 71 | −62832.16563 | −0.003 | 0.0031 |
| Our DFT code | r2scan+rvv10 (spin) | 500 | Fe5Pd4O2F14 | 13.827 | 136 | −62832.15663 | −0.014 | 0.0275 |
| Our DFT code | r2scan+rvv10 (spin) | 500 | Fe20Pd16O8F56 | 13.827 | 10 | −251325.69522 |  | 0.4083 |
| Our DFT code | r2scan+rvv10 (spin) | 500 | Fe20Pd16O8F56 | 13.827 | 10 | −251325.72521 |  | 0.0983 |
| Our DFT code | r2scan+rvv10 (spin) | 500 | Fe20Pd16O8F56 | 13.827 | 10 | −251325.75158 | −0.101 | 0.0065 |
| Our DFT code | r2scan+rvv10 (spin) | 500 | Fe20Pd16O8F56 | 13.827 | 10 | −251325.75160 | −0.101 | 0.0061 |
| Our DFT code | r2scan+rvv10 (spin) | 500 | Fe20Pd16O8F56 | 13.827 | 10 | −251325.86549 | −0.112 | 0.3591 |
| Our DFT code | r2scan+rvv10 (spin) | 500 | Fe20Pd16O8F56 | 13.827 | 10 | −251325.88364 |  | 0.0308 |
| Our DFT code | r2scan+rvv10 (spin) | 500 | Fe20Pd16O8F56 | 13.827 | 10 | −251325.84418 | −0.205 | 0.0107 |
| Our DFT code | r2scan+rvv10 (spin) | 500 | Fe5Pd4O2F14 | 13.827 | 40 | −62832.17605 | 0.063 | 0.0676 |
| Our DFT code | r2scan+rvv10 (spin) | 500 | Fe5Pd4O2F14 | 13.827 | 136 | −62832.15663 |  |  |
| Our DFT code | r2scan+rvv10 (spin) | 500 | Fe5Pd4O2F14 | 13.827 | 244 | −62832.17698 | 0.016 | 0.0836 |
